# More states and competing phases in DFT: Rb3Cu2SeBr3

DFT here is VASP in r²SCAN+rVV10.

RbCu5Se3, as DFT relaxed it:
Pmma; a 9.907, b 4.012, c 8.755, α 90.0, β 90.0, γ 90.0
Rb 2e 0.250 0.000 0.037
Cu 4j 0.107 0.500 0.430
Cu 4i 0.080 0.000 0.630
Cu 2f 0.250 0.500 0.682
Se 2e 0.250 0.000 0.428
Se 4j 0.033 0.500 0.792
Rb has 9 Se at 3.43–3.76 Å; Cu has 2 or 3 Se at 2.35–2.50 Å; Cu–Cu contacts of 2.45 Å.

The relaxation of RbCu5Se3 on the coarser k-mesh, printed by the script:
step   energy/eV  volume/Å³  force/(eV/Å)  pressure/GPa  cycles
   1  -228.99973    356.628         0.081        -0.723      15
   2  -229.01812     349.54         0.086         0.046      15
   3  -229.05057    347.154        0.0315         0.193      16
   4  -229.05394    348.714         0.018         0.084      15
   5  -229.05119    350.999        0.0108        -0.452      19
   6  -229.05348    349.498        0.0033         -0.15      17
   7  -229.18065    349.498        0.0149        -0.483      19
   8  -229.15697    342.543        0.1411         0.413      27
   9  -229.17857    345.468        0.0488         0.264      17
  10  -229.18195    347.244        0.0114         0.059      20
  11  -229.18225    347.941        0.0038        -0.082      21

VASP's OSZICAR for RbCu5Se3, on the final 6×3×3 k-mesh:
       N       E                     dE             d eps       ncg     rms          rms(c)
DAV:   1    -0.230057455273E+03   -0.23006E+03   -0.79656E+00  4416   0.266E+01    0.106E+01
DAV:   2    -0.229364534773E+03    0.69292E+00   -0.70811E+00  3936   0.424E+01    0.585E+00
DAV:   3    -0.229168343292E+03    0.19619E+00   -0.14874E+00  4056   0.232E+01    0.223E+00
DAV:   4    -0.229170534311E+03   -0.21910E-02   -0.29992E-01  4864   0.669E+00    0.355E+00
DAV:   5    -0.229182891062E+03   -0.12357E-01   -0.11575E-01  5784   0.194E+00    0.651E+00
DAV:   6    -0.229183899242E+03   -0.10082E-02   -0.12194E-02  6192   0.976E-01    0.732E+00
DAV:   7    -0.229187175698E+03   -0.32765E-02   -0.19624E-02  4760   0.223E+00    0.762E+00
DAV:   8    -0.229186754260E+03    0.42144E-03   -0.58107E-03  4408   0.995E-01    0.772E+00
DAV:   9    -0.229186193407E+03    0.56085E-03   -0.14510E-03  5736   0.327E-01    0.787E+00
DAV:  10    -0.229186123940E+03    0.69468E-04   -0.30593E-04  5368   0.774E-02    0.792E+00
DAV:  11    -0.229185964091E+03    0.15985E-03   -0.10234E-04  6456   0.144E-01    0.781E+00
DAV:  12    -0.229185702925E+03    0.26117E-03   -0.85691E-05  4656   0.123E-01    0.773E+00
DAV:  13    -0.229185587891E+03    0.11503E-03   -0.29806E-05  3608   0.443E-02    0.765E+00
DAV:  14    -0.229185336322E+03    0.25157E-03   -0.46237E-05  4944   0.882E-02    0.735E+00
DAV:  15    -0.229184404738E+03    0.93158E-03   -0.39324E-04  4664   0.147E-01    0.637E+00
DAV:  16    -0.229183516678E+03    0.88806E-03   -0.62302E-04  5520   0.147E-01    0.485E+00
DAV:  17    -0.229182518816E+03    0.99786E-03   -0.17370E-03  4792   0.330E-01    0.236E+00
DAV:  18    -0.229182298177E+03    0.22064E-03   -0.10468E-03  6088   0.126E-01    0.881E-01
DAV:  19    -0.229182268286E+03    0.29890E-04   -0.16708E-04  5232   0.877E-02    0.236E-01
DAV:  20    -0.229182255816E+03    0.12470E-04   -0.35946E-05  4456   0.439E-02    0.965E-02
DAV:  21    -0.229182250240E+03    0.55760E-05   -0.29325E-05  4016   0.320E-02    0.228E-02
DAV:  22    -0.229182250393E+03   -0.15305E-06   -0.57813E-06  2056   0.197E-02
   1 F= -.22918225E+03 E0= -.22918225E+03  d E =-.379889E-10

RbCu3Se2, as DFT relaxed it:
C2/m; a 15.159, b 3.990, c 8.545, α 90.0, β 111.2, γ 90.0
Rb 4i 0.638 0.500 0.545
Cu 4i 0.584 0.000 0.119
Cu 4i 0.689 0.000 0.949
Cu 4i 0.940 0.000 0.086
Se 4i 0.695 0.500 0.179
Se 4i 0.975 0.500 0.260
Rb has 7 Se at 3.41–3.53 Å; Cu has 3 or 4 Se at 2.37–2.79 Å.

The relaxation of RbCu3Se2 on the coarser k-mesh, printed by the script:
step   energy/eV  volume/Å³  force/(eV/Å)  pressure/GPa  cycles
   1  -157.75573    246.425        0.0645        -0.929      17
   2  -157.77122    241.527        0.0672        -0.057      16
   3  -157.77744     241.24        0.0198         0.151      16
   4  -157.77747    242.056        0.0055        -0.172      18
   5  -157.77773    241.604        0.0045        -0.056      19
   6   -157.8009    241.604         0.006        -0.173      19
   7  -157.78715    236.798         0.095         0.653      19
   8  -157.80106    240.951        0.0025         0.001      14

VASP's OSZICAR for RbCu3Se2, on the final 6×4×3 k-mesh:
       N       E                     dE             d eps       ncg     rms          rms(c)
DAV:   1    -0.158080488122E+03   -0.15808E+03   -0.23742E+00  7984   0.300E+01    0.491E+00
DAV:   2    -0.157922315915E+03    0.15817E+00   -0.29812E+00  6527   0.373E+01    0.446E+00
DAV:   3    -0.157786642829E+03    0.13567E+00   -0.54585E-01  6102   0.179E+01    0.152E+00
DAV:   4    -0.157797750410E+03   -0.11108E-01   -0.20832E-01  7753   0.375E+00    0.356E+00
DAV:   5    -0.157799987653E+03   -0.22372E-02   -0.23556E-02  8395   0.789E-01    0.513E+00
DAV:   6    -0.157801896090E+03   -0.19084E-02   -0.40979E-03  6863   0.588E-01    0.413E+00
DAV:   7    -0.157802563468E+03   -0.66738E-03   -0.51028E-03  6822   0.118E+00    0.158E+00
DAV:   8    -0.157801473916E+03    0.10896E-02   -0.25967E-03  6082   0.106E+00    0.130E+00
DAV:   9    -0.157801413156E+03    0.60760E-04   -0.72460E-04  7310   0.191E-01    0.137E+00
DAV:  10    -0.157801390447E+03    0.22709E-04   -0.88456E-05  8681   0.624E-02    0.140E+00
DAV:  11    -0.157801245237E+03    0.14521E-03   -0.99560E-05  7133   0.813E-02    0.937E-01
DAV:  12    -0.157801067673E+03    0.17756E-03   -0.28733E-04  8283   0.151E-01    0.634E-01
DAV:  13    -0.157801068583E+03   -0.91051E-06   -0.17758E-04  5981   0.150E-01    0.553E-01
DAV:  14    -0.157801065937E+03    0.26464E-05   -0.46552E-05  8063   0.830E-02    0.310E-01
DAV:  15    -0.157801064135E+03    0.18025E-05   -0.52896E-05  6912   0.464E-02    0.286E-02
DAV:  16    -0.157801059665E+03    0.44697E-05   -0.22679E-05  4735   0.547E-02    0.115E-02
DAV:  17    -0.157801059682E+03   -0.16880E-07   -0.25899E-06  3108   0.177E-02
   1 F= -.15780106E+03 E0= -.15780106E+03  d E =-.182311E-12

Cu9Se5, as DFT relaxed it:
P1; a 5.721, b 6.940, c 6.945, α 78.7, β 65.9, γ 66.6
Cu 0.196 0.316 0.909
Cu 0.948 0.928 0.747
Cu 0.725 0.540 0.521
Cu 0.676 0.291 0.923
Cu 0.449 0.902 0.698
Cu 0.570 0.079 0.308
Cu 0.352 0.654 0.024
Cu 0.502 0.459 0.326
Cu 0.832 0.705 0.128
Se 0.024 0.010 0.035
Se 0.827 0.606 0.805
Se 0.612 0.202 0.612
Se 0.361 0.818 0.416
Se 0.178 0.387 0.242
Cu has 3 or 4 Se at 2.38–2.72 Å; Cu–Cu contacts of 2.46–2.48 Å.

The relaxation of Cu9Se5 on the coarser k-mesh, printed by the script:
step   energy/eV  volume/Å³  force/(eV/Å)  pressure/GPa  cycles
   1  -166.96672    236.222        0.1205        -1.725      12
   2  -167.00371    231.525        0.1207        -0.527      16
   3  -167.03328    229.435        0.0824         0.064      14
   4  -167.03608    229.854        0.0319         0.242      14
   5  -167.03605    231.011        0.0346        -0.343      16
   6  -167.03737    230.317        0.0236        -0.182      31
   7   -167.0354    229.213        0.0545         0.104      17
   8  -167.03761    229.919        0.0108          0.04      17
   9  -167.03766    230.106         0.015          0.16      18
  10  -167.03663    230.827        0.0197        -0.077      17

VASP's OSZICAR for Cu9Se5, on the final 7×5×5 k-mesh:
       N       E                     dE             d eps       ncg     rms          rms(c)
DAV:   1    -0.168147606066E+03   -0.16815E+03   -0.76707E+00 18912   0.440E+01    0.121E+01
DAV:   2    -0.167288510281E+03    0.85910E+00   -0.82252E+00 16232   0.652E+01    0.722E+00
DAV:   3    -0.167029655936E+03    0.25885E+00   -0.18176E+00 15696   0.330E+01    0.213E+00
DAV:   4    -0.167049944625E+03   -0.20289E-01   -0.49396E-01 19072   0.931E+00    0.147E+00
DAV:   5    -0.167060551918E+03   -0.10607E-01   -0.13397E-01 22320   0.276E+00    0.746E-01
DAV:   6    -0.167059937813E+03    0.61411E-03   -0.10401E-02 24120   0.145E+00    0.589E-01
DAV:   7    -0.167059916180E+03    0.21633E-04   -0.37012E-03 21488   0.131E+00    0.396E-01
DAV:   8    -0.167059891954E+03    0.24226E-04   -0.13942E-03 17624   0.637E-01    0.227E-01
DAV:   9    -0.167059886526E+03    0.54276E-05   -0.54945E-04 21744   0.209E-01    0.147E-01
DAV:  10    -0.167059865400E+03    0.21127E-04   -0.87174E-05 18176   0.153E-01    0.106E-01
DAV:  11    -0.167059852039E+03    0.13361E-04   -0.52879E-05 17128   0.785E-02    0.577E-02
DAV:  12    -0.167059850187E+03    0.18525E-05   -0.19949E-05 12376   0.496E-02
   1 F= -.16705985E+03 E0= -.16704906E+03  d E =-.215754E-01

RbCu6Se4, as DFT relaxed it:
I4/mmm; a 4.004, b 4.004, c 25.658, α 90.0, β 90.0, γ 90.0
Rb 2a 0.000 0.000 0.000
Cu 4d 0.000 0.500 0.750
Cu 8g 0.000 0.500 0.869
Se 4e 0.500 0.500 0.920
Se 4e 0.500 0.500 0.693
Rb has 8 Se at 3.49 Å; Cu has 4 Se at 2.40–2.56 Å.

The relaxation of RbCu6Se4 on the coarser k-mesh, printed by the script:
step   energy/eV  volume/Å³  force/(eV/Å)  pressure/GPa  cycles
   1  -139.55452    210.051        0.0282         -1.27      17
   2  -139.57048    205.878        0.0415        -0.259      15
   3  -139.57301    205.397        0.0087         0.086      16
   4  -139.57313    205.667        0.0009        -0.069      18

VASP's OSZICAR for RbCu6Se4, on the final 8×8×3 k-mesh:
       N       E                     dE             d eps       ncg     rms          rms(c)
DAV:   1    -0.142877819928E+03   -0.14288E+03   -0.77351E+00 11224   0.493E+01    0.136E+01
DAV:   2    -0.140758224365E+03    0.21196E+01   -0.14921E+01 10616   0.649E+01    0.142E+01
DAV:   3    -0.139539603082E+03    0.12186E+01   -0.52711E+00 10712   0.416E+01    0.518E+00
DAV:   4    -0.139556451758E+03   -0.16849E-01   -0.16117E+00 11304   0.126E+01    0.487E+00
DAV:   5    -0.139577397966E+03   -0.20946E-01   -0.20805E-01 11008   0.433E+00    0.563E+00
DAV:   6    -0.139644236561E+03   -0.66839E-01   -0.37252E-01 12184   0.108E+01    0.103E+01
DAV:   7    -0.139599409839E+03    0.44827E-01   -0.31827E-01 12288   0.708E+00    0.900E+00
DAV:   8    -0.139568952379E+03    0.30457E-01   -0.72353E-02 13736   0.647E+00    0.389E+00
DAV:   9    -0.139566471936E+03    0.24804E-02   -0.28382E-02 10972   0.129E+00    0.449E-01
DAV:  10    -0.139566705908E+03   -0.23397E-03   -0.27618E-03 12892   0.670E-01    0.142E+00
DAV:  11    -0.139566244675E+03    0.46123E-03   -0.12164E-03 11576   0.298E-01    0.108E+00
DAV:  12    -0.139566194972E+03    0.49702E-04   -0.73572E-04 13702   0.204E-01    0.282E-01
DAV:  13    -0.139566198283E+03   -0.33102E-05   -0.10140E-04 10928   0.140E-01    0.268E-01
DAV:  14    -0.139566198366E+03   -0.83943E-07   -0.48764E-05 10872   0.559E-02    0.190E-01
DAV:  15    -0.139566195682E+03    0.26847E-05   -0.47263E-06  7080   0.369E-02
   1 F= -.13956620E+03 E0= -.13955247E+03  d E =-.274583E-01

Cu7Se4, as DFT relaxed it:
Pnma; a 8.178, b 8.318, c 10.992, α 90.0, β 90.0, γ 90.0
Cu 4c 0.503 0.750 0.168
Cu 4c 0.429 0.750 0.822
Cu 4c 0.508 0.750 0.421
Cu 8d 0.285 0.098 0.169
Cu 8d 0.352 0.013 0.461
Se 4c 0.207 0.250 0.512
Se 8d 0.014 0.998 0.222
Se 4c 0.722 0.750 0.018
Cu has 3 or 4 Se at 2.37–2.59 Å.

The relaxation of Cu7Se4 on the coarser k-mesh, printed by the script:
step   energy/eV  volume/Å³  force/(eV/Å)  pressure/GPa  cycles
   1  -527.40963    766.229        0.1458        -1.576      11
   2  -527.52106    751.002        0.1544        -0.282      15
   3  -527.56984    744.197        0.0591         0.325      15
   4  -527.57405    747.478        0.0536        -0.203      13
   5  -527.58461    747.698        0.0257        -0.071      15

VASP's OSZICAR for Cu7Se4, on the final 4×4×3 k-mesh:
       N       E                     dE             d eps       ncg     rms          rms(c)
DAV:   1    -0.528789241246E+03   -0.52879E+03   -0.13977E+01 10144   0.170E+01    0.142E+01
DAV:   2    -0.527998463095E+03    0.79078E+00   -0.14902E+01  9360   0.301E+01    0.816E+00
DAV:   3    -0.527661726411E+03    0.33674E+00   -0.22029E+00  9920   0.151E+01    0.285E+00
DAV:   4    -0.527656539245E+03    0.51872E-02   -0.25332E-01 11776   0.507E+00    0.107E+00
DAV:   5    -0.527659585996E+03   -0.30468E-02   -0.76753E-02 13808   0.153E+00    0.532E-01
DAV:   6    -0.527659978596E+03   -0.39260E-03   -0.25566E-02 10728   0.175E+00    0.332E-01
DAV:   7    -0.527660146533E+03   -0.16794E-03   -0.40091E-03 11296   0.559E-01    0.201E-01
DAV:   8    -0.527660286607E+03   -0.14007E-03   -0.19615E-03 13352   0.265E-01    0.121E-01
DAV:   9    -0.527660271535E+03    0.15071E-04   -0.54071E-04 13632   0.104E-01    0.710E-02
DAV:  10    -0.527660264260E+03    0.72753E-05   -0.74706E-05  9272   0.640E-02
   1 F= -.52766026E+03 E0= -.52762964E+03  d E =-.612413E-01

Cu2Se, as DFT relaxed it:
P43212; a 4.260, b 4.260, c 10.606, α 90.0, β 90.0, γ 90.0
Cu 8b 0.109 0.567 0.332
Se 4a 0.400 0.600 0.750
Cu has 3 Se at 2.37–2.45 Å.

The relaxation of Cu2Se on the coarser k-mesh, printed by the script:
step   energy/eV  volume/Å³  force/(eV/Å)  pressure/GPa  cycles
   1  -142.00438    198.554        0.0597        -2.056      10
   2  -142.04656    194.604        0.0707        -0.478      15
   3   -142.0761    192.606        0.0346        -0.065      14
   4  -142.07827    192.146        0.0066         0.096      13
   5  -142.07933    192.438        0.0038         0.056      21

VASP's OSZICAR for Cu2Se, on the final 6×6×2 k-mesh:
       N       E                     dE             d eps       ncg     rms          rms(c)
DAV:   1    -0.143600649569E+03   -0.14360E+03   -0.10717E+01  3816   0.336E+01    0.140E+01
DAV:   2    -0.142557685968E+03    0.10430E+01   -0.14451E+01  3288   0.504E+01    0.871E+00
DAV:   3    -0.142072853570E+03    0.48483E+00   -0.24322E+00  3256   0.217E+01    0.648E-01
DAV:   4    -0.142088208141E+03   -0.15355E-01   -0.11029E-01  4232   0.202E+00    0.728E-01
DAV:   5    -0.142089340977E+03   -0.11328E-02   -0.21756E-02  3840   0.171E+00    0.398E-01
DAV:   6    -0.142088238588E+03    0.11024E-02   -0.61096E-03  3472   0.104E+00    0.371E-02
DAV:   7    -0.142088343673E+03   -0.10509E-03   -0.83562E-04  4600   0.126E-01    0.251E-02
DAV:   8    -0.142088340483E+03    0.31904E-05   -0.39893E-05  3536   0.601E-02    0.114E-02
DAV:   9    -0.142088338922E+03    0.15611E-05   -0.34270E-06  2088   0.192E-02
   1 F= -.14208834E+03 E0= -.14208834E+03  d E =-.361160E-12

RbCu4Se3, as DFT relaxed it:
P4/mmm; a 3.987, b 3.987, c 9.893, α 90.0, β 90.0, γ 90.0
Rb 1b 0.000 0.000 0.500
Cu 4i 0.000 0.500 0.843
Se 1a 0.000 0.000 0.000
Se 2h 0.500 0.500 0.706
Rb has 8 Se at 3.48 Å; Cu has 4 Se at 2.41–2.53 Å.

The relaxation of RbCu4Se3 on the coarser k-mesh, printed by the script:
step   energy/eV  volume/Å³  force/(eV/Å)  pressure/GPa  cycles
   1  -104.15437    160.924        0.0211        -1.126      12
   2  -104.16612    157.726        0.0269        -0.258      15
   3   -104.1669    157.266         0.001         0.056      15

VASP's OSZICAR for RbCu4Se3, on the final 8×8×4 k-mesh:
       N       E                     dE             d eps       ncg     rms          rms(c)
DAV:   1    -0.104547487967E+03   -0.10455E+03   -0.25610E+00  6508   0.264E+01    0.559E+00
DAV:   2    -0.104318669822E+03    0.22882E+00   -0.38743E+00  5670   0.291E+01    0.487E+00
DAV:   3    -0.104144884436E+03    0.17379E+00   -0.64851E-01  5800   0.129E+01    0.776E-01
DAV:   4    -0.104151605596E+03   -0.67212E-02   -0.83770E-02  7624   0.201E+00    0.228E+00
DAV:   5    -0.104153036358E+03   -0.14308E-02   -0.42261E-03  6746   0.409E-01    0.255E+00
DAV:   6    -0.104153052643E+03   -0.16284E-04   -0.20095E-03  7768   0.488E-01    0.629E-01
DAV:   7    -0.104152362415E+03    0.69023E-03   -0.17319E-03  7912   0.378E-01    0.489E-01
DAV:   8    -0.104152169366E+03    0.19305E-03   -0.55764E-04  5302   0.133E-01    0.367E-01
DAV:   9    -0.104152143504E+03    0.25862E-04   -0.67353E-05  7552   0.386E-02    0.252E-01
DAV:  10    -0.104152117424E+03    0.26079E-04   -0.38746E-05  6336   0.411E-02    0.177E-01
DAV:  11    -0.104152101214E+03    0.16211E-04   -0.40404E-05  6794   0.296E-02    0.176E-02
DAV:  12    -0.104152102057E+03   -0.84285E-06   -0.47400E-06  4662   0.145E-02
   1 F= -.10415210E+03 E0= -.10414335E+03  d E =-.175006E-01

Rb3Cu8Se6, as DFT relaxed it:
C2/m; a 18.355, b 3.960, c 10.170, α 90.0, β 106.7, γ 90.0
Rb 4i 0.810 0.500 0.695
Rb 2b 0.000 0.500 0.000
Cu 4i 0.577 0.500 0.532
Cu 4i 0.803 0.500 0.089
Cu 4i 0.982 0.500 0.364
Cu 4i 0.605 0.500 0.783
Se 4i 0.661 0.500 0.022
Se 4i 0.964 0.000 0.710
Se 4i 0.846 0.500 0.351
Rb has 7 or 8 Se at 3.40–3.75 Å; Cu has 3 or 4 Se at 2.35–2.70 Å; Cu–Cu contacts of 2.46 Å.

The relaxation of Rb3Cu8Se6 on the coarser k-mesh, printed by the script:
step   energy/eV  volume/Å³  force/(eV/Å)  pressure/GPa  cycles
   1  -226.37258    360.634        0.0854        -0.995      29
   2  -226.39582    353.466        0.0842        -0.424      17
   3  -226.40793    350.411        0.0242         0.197      16
   4   -226.4105    352.936        0.0085        -0.004      18
   5  -226.41007    354.048        0.0042         -0.11      18

VASP's OSZICAR for Rb3Cu8Se6, on the final 9×4×4 k-mesh:
       N       E                     dE             d eps       ncg     rms          rms(c)
DAV:   1    -0.227887959666E+03   -0.22789E+03   -0.96094E+00 24856   0.506E+01    0.138E+01
DAV:   2    -0.227996956988E+03   -0.10900E+00   -0.15659E+01 17780   0.741E+01    0.132E+01
DAV:   3    -0.226292068384E+03    0.17049E+01   -0.35167E+00 17164   0.409E+01    0.266E+00
DAV:   4    -0.226400694565E+03   -0.10863E+00   -0.19280E+00 25360   0.128E+01    0.529E+00
DAV:   5    -0.226396803778E+03    0.38908E-02   -0.30775E-01 17920   0.792E+00    0.548E+00
DAV:   6    -0.226402275573E+03   -0.54718E-02   -0.56181E-02 23056   0.138E+00    0.801E+00
DAV:   7    -0.226403956736E+03   -0.16812E-02   -0.27315E-02 22088   0.173E+00    0.666E+00
DAV:   8    -0.226400688904E+03    0.32678E-02   -0.13552E-02 22080   0.171E+00    0.497E+00
DAV:   9    -0.226400528452E+03    0.16045E-03   -0.48724E-03 20848   0.109E+00    0.352E+00
DAV:  10    -0.226400517800E+03    0.10652E-04   -0.16189E-03 22304   0.457E-01    0.320E+00
DAV:  11    -0.226400382216E+03    0.13558E-03   -0.73310E-04 20448   0.273E-01    0.237E+00
DAV:  12    -0.226399972556E+03    0.40966E-03   -0.53871E-04 24640   0.246E-01    0.175E+00
DAV:  13    -0.226399744145E+03    0.22841E-03   -0.50231E-04 26112   0.221E-01    0.116E+00
DAV:  14    -0.226399681096E+03    0.63049E-04   -0.31693E-04 19488   0.141E-01    0.742E-01
DAV:  15    -0.226399641813E+03    0.39283E-04   -0.10761E-04 20752   0.164E-01    0.397E-01
DAV:  16    -0.226399615019E+03    0.26794E-04   -0.18628E-04 25720   0.138E-01    0.151E-01
DAV:  17    -0.226399619734E+03   -0.47142E-05   -0.54997E-05 16752   0.508E-02    0.335E-02
DAV:  18    -0.226399620283E+03   -0.54925E-06   -0.59356E-06  9272   0.332E-02
   1 F= -.22639962E+03 E0= -.22638445E+03  d E =-.303441E-01
